# Inelastic neutron scattering: Na2Cu4TeCl8, polymorph F2

The nominal charges in Na2Cu4TeCl8 are Na +1, Cu +2, Te -2 and Cl -1.

Inelastic neutron scattering of polymorph F2: peaks of a powder's coherent one-phonon spectrum at 20 K, from the learned potential's phonons, averaged over Q from 2 to 10 1/Å
Polymorph F2's values are those of ordering F2-1 (P1, 30 atoms) alone. It stands for 100% of the weight at 300 K, which is its own and that of any other orderings that weren't calculated and are assigned to it. It is periodic, so disorder among the sites isn't included.
A peak is a bin, 0.50 meV wide, that stands over three combined standard errors above the dip between it and any higher one. The search starts after the first bin that lies wholly above 0.1 THz, and at most the ten highest are listed.
| Energy (meV) | THz | S (fm² per meV and atom) | Standard error of S over ten batches of directions |
| --- | --- | --- | --- |
| 3.2 | 0.78 | 1.1136 | ±0.0230 |
| 4.7 | 1.14 | 0.9561 | ±0.0162 |
| 8.7 | 2.10 | 0.4673 | ±0.0083 |
| 10.7 | 2.58 | 0.3586 | ±0.0047 |
| 11.7 | 2.82 | 0.2916 | ±0.0070 |
| 14.1 | 3.42 | 0.2424 | ±0.0045 |
| 15.6 | 3.78 | 0.2605 | ±0.0046 |
| 20.1 | 4.85 | 0.2191 | ±0.0026 |
| 21.1 | 5.09 | 0.2247 | ±0.0055 |
| 26.0 | 6.29 | 0.2270 | ±0.0028 |

Limits and warnings
The bars cover the sampling alone. Incoherent scattering, absorption, scattering by several phonons and the modes' widths are left out, as is which Q and E an instrument can reach.
With the force constants interpolated between the supercell's own wave vectors, F2 has imaginary modes down to 0.28i THz, which are left out of any sum that meets them. At q = (0, −1/9, 1/9) in the conventional cell's reciprocal axes, interpolation gives 0.28i THz, and a supercell that holds that wave vector gives 0.25 THz. So that mode is an artefact of the interpolation.
In F2 57% of the rms force at 300 K isn't harmonic, so its values at that temperature and above are rough.
For Cu in F2 45% of the rms force isn't harmonic at 100 K, so that element's motion is rough from there.
No separate long-range electric term is added to the phonons, so the splitting of longitudinal from transverse optical modes is missing at Γ and rough near it.

Wall time and hardware
The phonons, the pair distributions and the neutron spectra together, in the learned potential, for F2 (30 atoms in the cell): 32 s on one H100 and 20 CPU cores, both shared with up to five other calculations.
